# Phonons of F2-1 in DFT: Cs15Na3Nb2V2AsPO24

Calculated with VASP (r²SCAN+rVV10) and phonopy.

## The displacements

| Run | Atom | Displacement (Å) | Energy above the undisplaced cell (meV) | Restoring force over displacement (eV/Å²) | Electronic steps |
| --- | --- | --- | --- | --- | --- |
| 1 | O 1 | 0.0200 −0.0000 0.0000 | 5.83 | 30.094 | 14 |
| 2 | O 1 | 0.0006 0.0200 −0.0000 | 0.72 | 3.385 | 14 |
| 3 | O 1 | 0.0054 0.0001 0.0193 | 1.50 | 7.265 | 14 |
| 4 | O 2 | 0.0200 −0.0000 0.0000 | 5.90 | 30.742 | 14 |
| 5 | O 2 | 0.0006 0.0200 −0.0000 | 1.10 | 4.852 | 14 |
| 6 | O 2 | 0.0054 0.0001 0.0193 | 1.05 | 5.919 | 14 |
| 7 | O 3 | 0.0200 −0.0000 0.0000 | 1.85 | 8.449 | 14 |
| 8 | O 3 | 0.0006 0.0200 −0.0000 | 1.72 | 8.101 | 14 |
| 9 | O 3 | 0.0054 0.0001 0.0193 | 2.99 | 15.287 | 15 |
| 10 | O 4 | 0.0200 −0.0000 0.0000 | 1.01 | 4.650 | 14 |
| 11 | O 4 | 0.0006 0.0200 −0.0000 | 5.38 | 26.341 | 14 |
| 12 | O 4 | 0.0054 0.0001 0.0193 | 0.55 | 3.044 | 14 |
| 13 | O 5 | 0.0200 −0.0000 0.0000 | 2.12 | 9.677 | 14 |
| 14 | O 5 | 0.0006 0.0200 −0.0000 | 1.80 | 8.339 | 14 |
| 15 | O 5 | 0.0054 0.0001 0.0193 | 5.16 | 24.370 | 14 |
| 16 | O 6 | 0.0200 −0.0000 0.0000 | 5.38 | 27.360 | 14 |
| 17 | O 6 | 0.0006 0.0200 −0.0000 | 0.95 | 5.083 | 14 |
| 18 | O 6 | 0.0054 0.0001 0.0193 | 1.06 | 6.221 | 14 |
| 19 | O 7 | 0.0200 −0.0000 0.0000 | 0.89 | 5.599 | 14 |
| 20 | O 7 | 0.0006 0.0200 −0.0000 | 5.74 | 29.510 | 14 |
| 21 | O 7 | 0.0054 0.0001 0.0193 | 1.15 | 6.138 | 14 |
| 22 | O 8 | 0.0200 −0.0000 0.0000 | 1.29 | 7.155 | 14 |
| 23 | O 8 | 0.0006 0.0200 −0.0000 | 5.19 | 25.497 | 14 |
| 24 | O 8 | 0.0054 0.0001 0.0193 | 1.00 | 4.575 | 14 |
| 25 | O 9 | 0.0200 −0.0000 0.0000 | 0.95 | 4.394 | 14 |
| 26 | O 9 | 0.0006 0.0200 −0.0000 | 1.05 | 4.907 | 14 |
| 27 | O 9 | 0.0054 0.0001 0.0193 | 5.10 | 24.726 | 14 |
| 28 | O 10 | 0.0200 −0.0000 0.0000 | 1.65 | 7.728 | 14 |
| 29 | O 10 | 0.0006 0.0200 −0.0000 | 1.53 | 8.218 | 14 |
| 30 | O 10 | 0.0054 0.0001 0.0193 | 3.38 | 17.539 | 14 |
| 31 | O 11 | 0.0200 −0.0000 0.0000 | 1.59 | 7.609 | 14 |
| 32 | O 11 | 0.0006 0.0200 −0.0000 | 2.95 | 15.757 | 14 |
| 33 | O 11 | 0.0054 0.0001 0.0193 | 2.79 | 12.332 | 14 |
| 34 | O 12 | 0.0200 −0.0000 0.0000 | 1.84 | 9.876 | 14 |
| 35 | O 12 | 0.0006 0.0200 −0.0000 | 2.12 | 10.896 | 14 |
| 36 | O 12 | 0.0054 0.0001 0.0193 | 1.97 | 10.152 | 14 |
| 37 | O 13 | 0.0200 −0.0000 0.0000 | 2.83 | 14.419 | 14 |
| 38 | O 13 | 0.0006 0.0200 −0.0000 | 4.87 | 24.351 | 14 |
| 39 | O 13 | 0.0054 0.0001 0.0193 | 1.65 | 8.407 | 14 |
| 40 | O 14 | 0.0200 −0.0000 0.0000 | 0.79 | 4.167 | 14 |
| 41 | O 14 | 0.0006 0.0200 −0.0000 | 0.75 | 3.492 | 14 |
| 42 | O 14 | 0.0054 0.0001 0.0193 | 5.72 | 29.240 | 14 |
| 43 | O 15 | 0.0200 −0.0000 0.0000 | 6.46 | 31.528 | 14 |
| 44 | O 15 | 0.0006 0.0200 −0.0000 | 1.00 | 4.264 | 14 |
| 45 | O 15 | 0.0054 0.0001 0.0193 | 1.19 | 6.425 | 14 |
| 46 | O 16 | 0.0200 −0.0000 0.0000 | 7.13 | 35.152 | 14 |
| 47 | O 16 | 0.0006 0.0200 −0.0000 | 1.57 | 7.479 | 14 |
| 48 | O 16 | 0.0054 0.0001 0.0193 | 3.01 | 14.529 | 14 |
| 49 | O 17 | 0.0200 −0.0000 0.0000 | 5.47 | 27.007 | 14 |
| 50 | O 17 | 0.0006 0.0200 −0.0000 | 0.67 | 3.385 | 14 |
| 51 | O 17 | 0.0054 0.0001 0.0193 | 1.39 | 7.368 | 14 |
| 52 | O 18 | 0.0200 −0.0000 0.0000 | 1.06 | 6.709 | 14 |
| 53 | O 18 | 0.0006 0.0200 −0.0000 | 0.98 | 6.006 | 14 |
| 54 | O 18 | 0.0054 0.0001 0.0193 | 5.18 | 27.009 | 14 |
| 55 | O 19 | 0.0200 −0.0000 0.0000 | 1.39 | 6.499 | 14 |
| 56 | O 19 | 0.0006 0.0200 −0.0000 | 4.51 | 22.812 | 14 |
| 57 | O 19 | 0.0054 0.0001 0.0193 | 0.90 | 4.345 | 14 |
| 58 | O 20 | 0.0200 −0.0000 0.0000 | 1.78 | 9.254 | 14 |
| 59 | O 20 | 0.0006 0.0200 −0.0000 | 1.76 | 8.157 | 14 |
| 60 | O 20 | 0.0054 0.0001 0.0193 | 5.65 | 27.618 | 14 |
| 61 | O 21 | 0.0200 −0.0000 0.0000 | 2.18 | 10.765 | 14 |
| 62 | O 21 | 0.0006 0.0200 −0.0000 | 6.40 | 32.602 | 14 |
| 63 | O 21 | 0.0054 0.0001 0.0193 | 1.75 | 8.620 | 14 |
| 64 | O 22 | 0.0200 −0.0000 0.0000 | 1.71 | 8.258 | 14 |
| 65 | O 22 | 0.0006 0.0200 −0.0000 | 3.53 | 17.527 | 14 |
| 66 | O 22 | 0.0054 0.0001 0.0193 | 1.32 | 6.831 | 14 |
| 67 | O 23 | 0.0200 −0.0000 0.0000 | 1.20 | 5.159 | 14 |
| 68 | O 23 | 0.0006 0.0200 −0.0000 | 5.56 | 28.150 | 14 |
| 69 | O 23 | 0.0054 0.0001 0.0193 | 1.11 | 4.956 | 14 |
| 70 | O 24 | 0.0200 −0.0000 0.0000 | 1.70 | 7.956 | 14 |
| 71 | O 24 | 0.0006 0.0200 −0.0000 | 1.49 | 7.816 | 14 |
| 72 | O 24 | 0.0054 0.0001 0.0193 | 7.81 | 39.793 | 14 |
| 73 | Na 25 | 0.0200 −0.0000 0.0000 | 0.87 | 4.588 | 14 |
| 74 | Na 25 | 0.0006 0.0200 −0.0000 | 0.85 | 3.935 | 14 |
| 75 | Na 25 | 0.0054 0.0001 0.0193 | 0.56 | 2.932 | 14 |
| 76 | Na 26 | 0.0200 −0.0000 0.0000 | 0.77 | 4.225 | 14 |
| 77 | Na 26 | 0.0006 0.0200 −0.0000 | 0.65 | 2.964 | 14 |
| 78 | Na 26 | 0.0054 0.0001 0.0193 | 0.85 | 4.033 | 14 |
| 79 | Na 27 | 0.0200 −0.0000 0.0000 | 0.65 | 3.157 | 14 |
| 80 | Na 27 | 0.0006 0.0200 −0.0000 | 0.68 | 3.544 | 14 |
| 81 | Na 27 | 0.0054 0.0001 0.0193 | 0.81 | 4.628 | 14 |
| 82 | P 28 | 0.0200 −0.0000 0.0000 | 12.41 | 62.562 | 14 |
| 83 | P 28 | 0.0006 0.0200 −0.0000 | 11.88 | 59.451 | 14 |
| 84 | P 28 | 0.0054 0.0001 0.0193 | 11.43 | 56.106 | 14 |
| 85 | V 29 | 0.0200 −0.0000 0.0000 | 9.91 | 48.787 | 13 |
| 86 | V 29 | 0.0006 0.0200 −0.0000 | 9.91 | 48.619 | 14 |
| 87 | V 29 | 0.0054 0.0001 0.0193 | 10.24 | 51.694 | 14 |
| 88 | V 30 | 0.0200 −0.0000 0.0000 | 10.54 | 53.020 | 14 |
| 89 | V 30 | 0.0006 0.0200 −0.0000 | 10.14 | 51.045 | 14 |
| 90 | V 30 | 0.0054 0.0001 0.0193 | 10.13 | 49.832 | 14 |
| 91 | As 31 | 0.0200 −0.0000 0.0000 | 9.20 | 45.750 | 14 |
| 92 | As 31 | 0.0006 0.0200 −0.0000 | 8.58 | 43.119 | 14 |
| 93 | As 31 | 0.0054 0.0001 0.0193 | 9.57 | 49.286 | 14 |
| 94 | Nb 32 | 0.0200 −0.0000 0.0000 | 9.47 | 47.837 | 14 |
| 95 | Nb 32 | 0.0006 0.0200 −0.0000 | 9.50 | 47.438 | 14 |
| 96 | Nb 32 | 0.0054 0.0001 0.0193 | 9.14 | 45.096 | 14 |
| 97 | Nb 33 | 0.0200 −0.0000 0.0000 | 9.12 | 45.134 | 14 |
| 98 | Nb 33 | 0.0006 0.0200 −0.0000 | 9.53 | 48.034 | 14 |
| 99 | Nb 33 | 0.0054 0.0001 0.0193 | 9.53 | 48.041 | 14 |
| 100 | Cs 34 | 0.0200 −0.0000 0.0000 | 0.56 | 2.811 | 14 |
| 101 | Cs 34 | 0.0006 0.0200 −0.0000 | 0.53 | 2.633 | 14 |
| 102 | Cs 34 | 0.0054 0.0001 0.0193 | 0.71 | 3.532 | 14 |
| 103 | Cs 35 | 0.0200 −0.0000 0.0000 | 0.44 | 2.245 | 14 |
| 104 | Cs 35 | 0.0006 0.0200 −0.0000 | 0.65 | 3.145 | 14 |
| 105 | Cs 35 | 0.0054 0.0001 0.0193 | 0.60 | 2.867 | 14 |
| 106 | Cs 36 | 0.0200 −0.0000 0.0000 | 0.70 | 3.476 | 14 |
| 107 | Cs 36 | 0.0006 0.0200 −0.0000 | 0.67 | 3.583 | 14 |
| 108 | Cs 36 | 0.0054 0.0001 0.0193 | 0.84 | 4.134 | 14 |
| 109 | Cs 37 | 0.0200 −0.0000 0.0000 | 0.41 | 2.279 | 14 |
| 110 | Cs 37 | 0.0006 0.0200 −0.0000 | 0.49 | 2.385 | 14 |
| 111 | Cs 37 | 0.0054 0.0001 0.0193 | 0.50 | 2.635 | 14 |
| 112 | Cs 38 | 0.0200 −0.0000 0.0000 | 0.47 | 2.674 | 14 |
| 113 | Cs 38 | 0.0006 0.0200 −0.0000 | 0.64 | 3.284 | 14 |
| 114 | Cs 38 | 0.0054 0.0001 0.0193 | 0.78 | 3.701 | 14 |
| 115 | Cs 39 | 0.0200 −0.0000 0.0000 | 0.68 | 3.311 | 14 |
| 116 | Cs 39 | 0.0006 0.0200 −0.0000 | 0.56 | 2.691 | 14 |
| 117 | Cs 39 | 0.0054 0.0001 0.0193 | 0.45 | 2.107 | 14 |
| 118 | Cs 40 | 0.0200 −0.0000 0.0000 | 0.50 | 2.333 | 14 |
| 119 | Cs 40 | 0.0006 0.0200 −0.0000 | 0.55 | 2.679 | 14 |
| 120 | Cs 40 | 0.0054 0.0001 0.0193 | 0.43 | 2.145 | 14 |
| 121 | Cs 41 | 0.0200 −0.0000 0.0000 | 0.50 | 2.384 | 14 |
| 122 | Cs 41 | 0.0006 0.0200 −0.0000 | 0.42 | 2.080 | 14 |
| 123 | Cs 41 | 0.0054 0.0001 0.0193 | 0.50 | 2.297 | 13 |
| 124 | Cs 42 | 0.0200 −0.0000 0.0000 | 0.61 | 3.210 | 14 |
| 125 | Cs 42 | 0.0006 0.0200 −0.0000 | 0.75 | 3.808 | 14 |
| 126 | Cs 42 | 0.0054 0.0001 0.0193 | 0.65 | 3.174 | 14 |
| 127 | Cs 43 | 0.0200 −0.0000 0.0000 | 0.54 | 2.633 | 14 |
| 128 | Cs 43 | 0.0006 0.0200 −0.0000 | 0.71 | 3.502 | 14 |
| 129 | Cs 43 | 0.0054 0.0001 0.0193 | 0.76 | 3.772 | 14 |
| 130 | Cs 44 | 0.0200 −0.0000 0.0000 | 0.51 | 2.344 | 14 |
| 131 | Cs 44 | 0.0006 0.0200 −0.0000 | 0.48 | 2.483 | 14 |
| 132 | Cs 44 | 0.0054 0.0001 0.0193 | 0.48 | 2.408 | 14 |
| 133 | Cs 45 | 0.0200 −0.0000 0.0000 | 0.38 | 1.807 | 14 |
| 134 | Cs 45 | 0.0006 0.0200 −0.0000 | 0.37 | 1.813 | 14 |
| 135 | Cs 45 | 0.0054 0.0001 0.0193 | 0.42 | 2.071 | 14 |
| 136 | Cs 46 | 0.0200 −0.0000 0.0000 | 0.42 | 2.056 | 14 |
| 137 | Cs 46 | 0.0006 0.0200 −0.0000 | 0.53 | 2.719 | 14 |
| 138 | Cs 46 | 0.0054 0.0001 0.0193 | 0.47 | 2.326 | 14 |
| 139 | Cs 47 | 0.0200 −0.0000 0.0000 | 0.60 | 3.079 | 14 |
| 140 | Cs 47 | 0.0006 0.0200 −0.0000 | 0.37 | 1.724 | 14 |
| 141 | Cs 47 | 0.0054 0.0001 0.0193 | 0.40 | 1.994 | 14 |
| 142 | Cs 48 | 0.0200 −0.0000 0.0000 | 0.41 | 2.219 | 14 |
| 143 | Cs 48 | 0.0006 0.0200 −0.0000 | 0.32 | 1.656 | 14 |
| 144 | Cs 48 | 0.0054 0.0001 0.0193 | 0.40 | 2.021 | 14 |
| 145 | O 1 | −0.0200 0.0000 −0.0000 | 5.69 | 27.539 | 14 |
| 146 | O 1 | −0.0006 −0.0200 0.0000 | 0.65 | 3.454 | 14 |
| 147 | O 1 | −0.0054 −0.0001 −0.0193 | 1.42 | 7.304 | 14 |
| 148 | O 2 | −0.0200 0.0000 −0.0000 | 5.77 | 27.654 | 14 |
| 149 | O 2 | −0.0006 −0.0200 0.0000 | 0.83 | 4.826 | 14 |
| 150 | O 2 | −0.0054 −0.0001 −0.0193 | 1.33 | 5.977 | 14 |
| 151 | O 3 | −0.0200 0.0000 −0.0000 | 1.54 | 8.525 | 14 |
| 152 | O 3 | −0.0006 −0.0200 0.0000 | 1.54 | 8.189 | 14 |
| 153 | O 3 | −0.0054 −0.0001 −0.0193 | 3.24 | 15.864 | 14 |
| 154 | O 4 | −0.0200 0.0000 −0.0000 | 0.83 | 4.538 | 14 |
| 155 | O 4 | −0.0006 −0.0200 0.0000 | 5.62 | 28.733 | 14 |
| 156 | O 4 | −0.0054 −0.0001 −0.0193 | 0.66 | 3.038 | 14 |
| 157 | O 5 | −0.0200 0.0000 −0.0000 | 1.76 | 9.746 | 14 |
| 158 | O 5 | −0.0006 −0.0200 0.0000 | 1.54 | 8.393 | 14 |
| 159 | O 5 | −0.0054 −0.0001 −0.0193 | 5.01 | 26.559 | 14 |
| 160 | O 6 | −0.0200 0.0000 −0.0000 | 6.11 | 30.163 | 14 |
| 161 | O 6 | −0.0006 −0.0200 0.0000 | 1.10 | 5.169 | 14 |
| 162 | O 6 | −0.0054 −0.0001 −0.0193 | 1.41 | 6.096 | 14 |
| 163 | O 7 | −0.0200 0.0000 −0.0000 | 1.35 | 5.561 | 14 |
| 164 | O 7 | −0.0006 −0.0200 0.0000 | 5.46 | 26.577 | 14 |
| 165 | O 7 | −0.0054 −0.0001 −0.0193 | 1.27 | 5.996 | 14 |
| 166 | O 8 | −0.0200 0.0000 −0.0000 | 1.56 | 7.076 | 14 |
| 167 | O 8 | −0.0006 −0.0200 0.0000 | 4.59 | 23.368 | 14 |
| 168 | O 8 | −0.0054 −0.0001 −0.0193 | 0.83 | 4.568 | 14 |
| 169 | O 9 | −0.0200 0.0000 −0.0000 | 0.79 | 4.302 | 14 |
| 170 | O 9 | −0.0006 −0.0200 0.0000 | 0.92 | 5.016 | 14 |
| 171 | O 9 | −0.0054 −0.0001 −0.0193 | 5.24 | 26.966 | 14 |
| 172 | O 10 | −0.0200 0.0000 −0.0000 | 1.44 | 7.713 | 14 |
| 173 | O 10 | −0.0006 −0.0200 0.0000 | 1.76 | 8.226 | 14 |
| 174 | O 10 | −0.0054 −0.0001 −0.0193 | 3.44 | 16.557 | 14 |
| 175 | O 11 | −0.0200 0.0000 −0.0000 | 1.45 | 7.560 | 14 |
| 176 | O 11 | −0.0006 −0.0200 0.0000 | 3.48 | 16.361 | 14 |
| 177 | O 11 | −0.0054 −0.0001 −0.0193 | 2.11 | 12.129 | 14 |
| 178 | O 12 | −0.0200 0.0000 −0.0000 | 2.11 | 9.868 | 14 |
| 179 | O 12 | −0.0006 −0.0200 0.0000 | 2.22 | 10.788 | 14 |
| 180 | O 12 | −0.0054 −0.0001 −0.0193 | 2.07 | 10.016 | 14 |
| 181 | O 13 | −0.0200 0.0000 −0.0000 | 2.87 | 14.068 | 14 |
| 182 | O 13 | −0.0006 −0.0200 0.0000 | 5.23 | 26.172 | 14 |
| 183 | O 13 | −0.0054 −0.0001 −0.0193 | 1.72 | 8.434 | 14 |
| 184 | O 14 | −0.0200 0.0000 −0.0000 | 0.89 | 4.247 | 14 |
| 185 | O 14 | −0.0006 −0.0200 0.0000 | 0.66 | 3.531 | 14 |
| 186 | O 14 | −0.0054 −0.0001 −0.0193 | 5.44 | 26.634 | 14 |
| 187 | O 15 | −0.0200 0.0000 −0.0000 | 5.52 | 28.438 | 14 |
| 188 | O 15 | −0.0006 −0.0200 0.0000 | 0.71 | 4.303 | 14 |
| 189 | O 15 | −0.0054 −0.0001 −0.0193 | 1.40 | 6.515 | 14 |
| 190 | O 16 | −0.0200 0.0000 −0.0000 | 7.82 | 39.612 | 14 |
| 191 | O 16 | −0.0006 −0.0200 0.0000 | 1.42 | 7.451 | 14 |
| 192 | O 16 | −0.0054 −0.0001 −0.0193 | 2.86 | 14.798 | 14 |
| 193 | O 17 | −0.0200 0.0000 −0.0000 | 5.85 | 29.633 | 14 |
| 194 | O 17 | −0.0006 −0.0200 0.0000 | 0.68 | 3.387 | 14 |
| 195 | O 17 | −0.0054 −0.0001 −0.0193 | 1.53 | 7.264 | 14 |
| 196 | O 18 | −0.0200 0.0000 −0.0000 | 1.60 | 6.611 | 14 |
| 197 | O 18 | −0.0006 −0.0200 0.0000 | 1.41 | 5.920 | 14 |
| 198 | O 18 | −0.0054 −0.0001 −0.0193 | 6.14 | 29.649 | 14 |
| 199 | O 19 | −0.0200 0.0000 −0.0000 | 1.24 | 6.668 | 14 |
| 200 | O 19 | −0.0006 −0.0200 0.0000 | 4.94 | 24.518 | 14 |
| 201 | O 19 | −0.0054 −0.0001 −0.0193 | 0.81 | 4.235 | 14 |
| 202 | O 20 | −0.0200 0.0000 −0.0000 | 1.93 | 9.280 | 14 |
| 203 | O 20 | −0.0006 −0.0200 0.0000 | 1.50 | 8.218 | 14 |
| 204 | O 20 | −0.0054 −0.0001 −0.0193 | 4.98 | 25.573 | 14 |
| 205 | O 21 | −0.0200 0.0000 −0.0000 | 2.12 | 10.704 | 14 |
| 206 | O 21 | −0.0006 −0.0200 0.0000 | 6.03 | 29.528 | 14 |
| 207 | O 21 | −0.0054 −0.0001 −0.0193 | 1.69 | 8.596 | 14 |
| 208 | O 22 | −0.0200 0.0000 −0.0000 | 1.60 | 8.305 | 14 |
| 209 | O 22 | −0.0006 −0.0200 0.0000 | 3.31 | 16.741 | 14 |
| 210 | O 22 | −0.0054 −0.0001 −0.0193 | 1.39 | 6.737 | 14 |
| 211 | O 23 | −0.0200 0.0000 −0.0000 | 0.88 | 5.254 | 14 |
| 212 | O 23 | −0.0006 −0.0200 0.0000 | 6.26 | 30.973 | 14 |
| 213 | O 23 | −0.0054 −0.0001 −0.0193 | 0.89 | 5.081 | 14 |
| 214 | O 24 | −0.0200 0.0000 −0.0000 | 1.49 | 7.979 | 14 |
| 215 | O 24 | −0.0006 −0.0200 0.0000 | 1.63 | 7.800 | 14 |
| 216 | O 24 | −0.0054 −0.0001 −0.0193 | 7.21 | 35.383 | 14 |
| 217 | Na 25 | −0.0200 0.0000 −0.0000 | 0.67 | 3.103 | 14 |
| 218 | Na 25 | −0.0006 −0.0200 0.0000 | 0.89 | 4.192 | 14 |
| 219 | Na 25 | −0.0054 −0.0001 −0.0193 | 0.55 | 2.601 | 14 |
| 220 | Na 26 | −0.0200 0.0000 −0.0000 | 0.82 | 4.536 | 14 |
| 221 | Na 26 | −0.0006 −0.0200 0.0000 | 0.82 | 3.902 | 12 |
| 222 | Na 26 | −0.0054 −0.0001 −0.0193 | 1.03 | 4.862 | 14 |
| 223 | Na 27 | −0.0200 0.0000 −0.0000 | 0.74 | 3.680 | 14 |
| 224 | Na 27 | −0.0006 −0.0200 0.0000 | 0.53 | 2.815 | 14 |
| 225 | Na 27 | −0.0054 −0.0001 −0.0193 | 0.78 | 3.340 | 14 |
| 226 | P 28 | −0.0200 0.0000 −0.0000 | 11.75 | 58.280 | 14 |
| 227 | P 28 | −0.0006 −0.0200 0.0000 | 12.16 | 60.797 | 14 |
| 228 | P 28 | −0.0054 −0.0001 −0.0193 | 11.91 | 60.632 | 14 |
| 229 | V 29 | −0.0200 0.0000 −0.0000 | 10.34 | 52.453 | 14 |
| 230 | V 29 | −0.0006 −0.0200 0.0000 | 9.86 | 50.269 | 14 |
| 231 | V 29 | −0.0054 −0.0001 −0.0193 | 9.86 | 48.870 | 14 |
| 232 | V 30 | −0.0200 0.0000 −0.0000 | 10.02 | 49.832 | 12 |
| 233 | V 30 | −0.0006 −0.0200 0.0000 | 9.60 | 47.613 | 14 |
| 234 | V 30 | −0.0054 −0.0001 −0.0193 | 10.15 | 51.629 | 14 |
| 235 | As 31 | −0.0200 0.0000 −0.0000 | 9.71 | 48.776 | 14 |
| 236 | As 31 | −0.0006 −0.0200 0.0000 | 9.24 | 46.102 | 14 |
| 237 | As 31 | −0.0054 −0.0001 −0.0193 | 9.88 | 47.926 | 14 |
| 238 | Nb 32 | −0.0200 0.0000 −0.0000 | 9.06 | 44.856 | 14 |
| 239 | Nb 32 | −0.0006 −0.0200 0.0000 | 9.27 | 46.412 | 14 |
| 240 | Nb 32 | −0.0054 −0.0001 −0.0193 | 9.47 | 47.995 | 14 |
| 241 | Nb 33 | −0.0200 0.0000 −0.0000 | 9.51 | 48.036 | 14 |
| 242 | Nb 33 | −0.0006 −0.0200 0.0000 | 9.17 | 45.456 | 14 |
| 243 | Nb 33 | −0.0054 −0.0001 −0.0193 | 9.24 | 45.818 | 14 |
| 244 | Cs 34 | −0.0200 0.0000 −0.0000 | 0.55 | 2.794 | 14 |
| 245 | Cs 34 | −0.0006 −0.0200 0.0000 | 0.52 | 2.602 | 14 |
| 246 | Cs 34 | −0.0054 −0.0001 −0.0193 | 0.70 | 3.531 | 14 |
| 247 | Cs 35 | −0.0200 0.0000 −0.0000 | 0.45 | 2.228 | 14 |
| 248 | Cs 35 | −0.0006 −0.0200 0.0000 | 0.60 | 3.123 | 14 |
| 249 | Cs 35 | −0.0054 −0.0001 −0.0193 | 0.54 | 2.861 | 14 |
| 250 | Cs 36 | −0.0200 0.0000 −0.0000 | 0.68 | 3.443 | 14 |
| 251 | Cs 36 | −0.0006 −0.0200 0.0000 | 0.75 | 3.508 | 14 |
| 252 | Cs 36 | −0.0054 −0.0001 −0.0193 | 0.81 | 4.138 | 14 |
| 253 | Cs 37 | −0.0200 0.0000 −0.0000 | 0.51 | 2.302 | 14 |
| 254 | Cs 37 | −0.0006 −0.0200 0.0000 | 0.47 | 2.405 | 14 |
| 255 | Cs 37 | −0.0054 −0.0001 −0.0193 | 0.55 | 2.635 | 14 |
| 256 | Cs 38 | −0.0200 0.0000 −0.0000 | 0.60 | 2.654 | 14 |
| 257 | Cs 38 | −0.0006 −0.0200 0.0000 | 0.68 | 3.301 | 14 |
| 258 | Cs 38 | −0.0054 −0.0001 −0.0193 | 0.69 | 3.682 | 14 |
| 259 | Cs 39 | −0.0200 0.0000 −0.0000 | 0.62 | 3.195 | 14 |
| 260 | Cs 39 | −0.0006 −0.0200 0.0000 | 0.52 | 2.745 | 14 |
| 261 | Cs 39 | −0.0054 −0.0001 −0.0193 | 0.41 | 2.181 | 14 |
| 262 | Cs 40 | −0.0200 0.0000 −0.0000 | 0.43 | 2.288 | 14 |
| 263 | Cs 40 | −0.0006 −0.0200 0.0000 | 0.53 | 2.676 | 14 |
| 264 | Cs 40 | −0.0054 −0.0001 −0.0193 | 0.44 | 2.175 | 14 |
| 265 | Cs 41 | −0.0200 0.0000 −0.0000 | 0.45 | 2.399 | 14 |
| 266 | Cs 41 | −0.0006 −0.0200 0.0000 | 0.42 | 2.137 | 14 |
| 267 | Cs 41 | −0.0054 −0.0001 −0.0193 | 0.42 | 2.276 | 14 |
| 268 | Cs 42 | −0.0200 0.0000 −0.0000 | 0.68 | 3.217 | 14 |
| 269 | Cs 42 | −0.0006 −0.0200 0.0000 | 0.77 | 3.779 | 14 |
| 270 | Cs 42 | −0.0054 −0.0001 −0.0193 | 0.63 | 3.217 | 14 |
| 271 | Cs 43 | −0.0200 0.0000 −0.0000 | 0.51 | 2.633 | 14 |
| 272 | Cs 43 | −0.0006 −0.0200 0.0000 | 0.69 | 3.487 | 14 |
| 273 | Cs 43 | −0.0054 −0.0001 −0.0193 | 0.75 | 3.747 | 14 |
| 274 | Cs 44 | −0.0200 0.0000 −0.0000 | 0.43 | 2.324 | 14 |
| 275 | Cs 44 | −0.0006 −0.0200 0.0000 | 0.52 | 2.479 | 14 |
| 276 | Cs 44 | −0.0054 −0.0001 −0.0193 | 0.50 | 2.453 | 14 |
| 277 | Cs 45 | −0.0200 0.0000 −0.0000 | 0.35 | 1.820 | 14 |
| 278 | Cs 45 | −0.0006 −0.0200 0.0000 | 0.34 | 1.776 | 14 |
| 279 | Cs 45 | −0.0054 −0.0001 −0.0193 | 0.40 | 2.046 | 14 |
| 280 | Cs 46 | −0.0200 0.0000 −0.0000 | 0.41 | 2.071 | 14 |
| 281 | Cs 46 | −0.0006 −0.0200 0.0000 | 0.58 | 2.809 | 14 |
| 282 | Cs 46 | −0.0054 −0.0001 −0.0193 | 0.46 | 2.336 | 14 |
| 283 | Cs 47 | −0.0200 0.0000 −0.0000 | 0.64 | 3.113 | 14 |
| 284 | Cs 47 | −0.0006 −0.0200 0.0000 | 0.31 | 1.666 | 14 |
| 285 | Cs 47 | −0.0054 −0.0001 −0.0193 | 0.38 | 1.900 | 14 |
| 286 | Cs 48 | −0.0200 0.0000 −0.0000 | 0.47 | 2.207 | 14 |
| 287 | Cs 48 | −0.0006 −0.0200 0.0000 | 0.37 | 1.740 | 14 |
| 288 | Cs 48 | −0.0054 −0.0001 −0.0193 | 0.40 | 1.945 | 14 |

## The run that the report quotes

```
DAV:   8    -0.761037429169E+03    0.18949E-02   -0.25534E-03  6864   0.438E-01    0.288E-01
DAV:   9    -0.761037325724E+03    0.10345E-03   -0.56244E-04  6920   0.141E-01    0.124E-01
DAV:  10    -0.761037218440E+03    0.10728E-03   -0.16165E-04  6408   0.116E-01    0.504E-02
DAV:  11    -0.761037197522E+03    0.20918E-04   -0.57355E-05  5856   0.532E-02    0.242E-02
DAV:  12    -0.761037192185E+03    0.53368E-05   -0.21673E-05  5552   0.226E-02    0.118E-02
DAV:  13    -0.761037186564E+03    0.56206E-05   -0.18905E-06  3032   0.113E-02    0.431E-03
DAV:  14    -0.761037185657E+03    0.90793E-06   -0.17230E-06  3032   0.112E-02
   1 F= -.76103719E+03 E0= -.76103719E+03  d E =-.853042E-19
```

```
  FREE ENERGIE OF THE ION-ELECTRON SYSTEM (eV)
  ---------------------------------------------------
  free  energy   TOTEN  =      -761.03718566 eV

  energy  without entropy=     -761.03718566  energy(sigma->0) =     -761.03718566
 POSITION                                       TOTAL-FORCE (eV/Angst)
 -----------------------------------------------------------------------------------
      6.49518      4.21015      4.29982         0.001646     -0.005706     -0.003519
     10.82963      4.54906      9.35835         0.005449     -0.005761      0.006353
      3.61794      3.67205      1.46400        -0.002770     -0.000700     -0.000343
      8.74774      6.17686      4.36801        -0.010960      0.000785      0.004613
      4.84935      4.88700     10.68420        -0.010238     -0.005906     -0.010016
      6.02724      4.04585      0.04138         0.015658      0.000585      0.010161
      4.35383      2.57455      9.30852         0.012990     -0.000375     -0.003448
      4.79428      7.30030     13.17559         0.003063     -0.004629     -0.006025
      8.71595      3.86993      6.29838        -0.009144     -0.003184     -0.002546
      4.69739      4.90998      7.86492         0.001236      0.007266      0.002522
      4.60156      1.29754     12.45061        -0.006497      0.008530     -0.013592
      9.21486      3.36514      3.29800        -0.004568      0.009202      0.003836
      3.30080      1.34423      4.76230         0.247552     -0.170646     -0.079951
      8.11729      8.49377      7.56756        -0.003842     -0.001564     -0.004081
     10.71054      0.17614     13.55121        -0.016088     -0.006135      0.010566
      5.59323      0.25895      4.50474         0.622121      0.037023      0.104501
     10.26704      8.51004      9.61452        -0.001354     -0.000354      0.005225
      0.69292      0.56537      1.42261         0.007290      0.009079      0.007763
      7.59831      1.55297      9.99563        -0.001991      0.002747     -0.003945
      7.41493      3.79887     12.38784         0.006444     -0.005627     -0.009658
      3.76684      7.51536      4.71472         0.192948      0.146070     -0.060586
      7.61473      7.26460     10.37864        -0.001031     -0.000348     -0.000866
      4.12947      6.05852      0.03179        -0.004232      0.007754     -0.002554
      3.91313      0.17912      2.62118         0.135301     -0.003402      0.051534
      2.37553      1.92716      2.48857         0.013948     -0.012819      0.014317
      5.89242      2.63006     11.08988        -0.000696     -0.000134      0.001665
      6.40125      6.05509     11.95214        -0.002160     -0.000101      0.005009
      4.10506      0.14205      4.16941        -1.252748      0.001860     -0.025293
      3.98824      0.16489     13.59428         0.002318     -0.007679      0.000816
      4.34269      4.35742      0.05880        -0.008509     -0.002653     -0.001595
      4.07180      4.26032      9.30218        -0.001379      0.007150      0.012659
      8.43493      8.61728      9.39427         0.003821     -0.001855      0.001110
      8.31531      4.38726      4.55671         0.011678     -0.002296     -0.001486
     10.53386      1.96915      7.43259         0.002746     -0.003519     -0.007984
     10.50763      6.37843     11.82505         0.000447     -0.001192     -0.004195
      2.23587      6.66928      2.15629         0.007779      0.011108      0.012107
     10.49887      6.51353      7.04660         0.007087      0.002518     -0.004508
     10.30677      2.32208     11.42294         0.003287      0.000708     -0.005981
      3.68255      4.26493      4.50423        -0.007080     -0.001647      0.001380
      7.86225      4.51567      9.22860         0.000331      0.000059     -0.000047
      0.67094      3.83157      0.22077        -0.000073      0.000351     -0.001275
      6.22440      6.70242      6.29021         0.000815     -0.017871      0.013229
      6.31113      2.07034      2.17484         0.004764      0.014541     -0.015722
      6.06489      2.17834      6.79660        -0.003567      0.011157      0.013552
      6.35850      6.74869      2.12626         0.001510     -0.013592     -0.012759
      8.69434      0.36146      4.55215         0.036465      0.002149      0.000082
      4.75429      8.30497      9.94226        -0.000514     -0.001484     -0.002022
      7.57354      0.41448     13.31678         0.000746      0.000537      0.001000
 -----------------------------------------------------------------------------------
    total drift:                                0.004790     -0.001674     -0.002112
```

## Frequencies at the wave vectors that the supercell holds, in THz
